# Tests for magnetic moments: MnVFeCl8

The nominal charges in MnVFeCl8 are Mn +2, V +4, Fe +2 and Cl -1.

Our DFT code, spin-polarised r²SCAN+U with U in eV of Fe 3.98, Mn 2.82, V 4.15, polymorph F2 (state F2-1), seeded moments: free atoms (some lines and columns)
Crystal: 22 atoms, lattice volume = 504.797 Å³
Starting moments: Σ|m| = 20.68 μB on 10 of 22 sites
SCF iter   1: F=-38799.352318 eV  dr2=1.32e3  M=7.805 μB ∫|m|=10.449 μB
SCF iter   2: F=-39216.412717 eV  dr2=8.57e2  M=8.000 μB ∫|m|=9.634 μB
SCF iter  13: F=-39973.292912 eV  dr2=1.01e-3  M=24.000 μB ∫|m|=24.324 μB
SCF iter  25: F=-39973.294755 eV  dr2=1.09e-6  M=24.000 μB ∫|m|=24.334 μB
SCF converged after 25 iterations
Magnetization: 24.0000 μB (112.0000 up, 88.0000 down)
Absolute magnetization: 24.3241 μB (∫|ρ↑−ρ↓|, with the PAW one-centre terms)
E sigma→0 (E₀):  -39973.294755 eV

Our DFT code, spin-polarised r²SCAN+U with U in eV of Fe 3.98, Mn 2.82, V 4.15, polymorph F2 (state F2-1), seeded moments: nominal charges (some lines and columns)
Crystal: 22 atoms, lattice volume = 504.797 Å³
Starting moments: Σ|m| = 19.68 μB on 10 of 22 sites
SCF iter   1: dr2=1.16e3  M=6.885 μB ∫|m|=9.860 μB
SCF iter   2: dr2=6.02e1  M=20.000 μB ∫|m|=20.444 μB
SCF iter  13: F=-39971.168805 eV  dr2=5.98e-1  M=20.000 μB ∫|m|=22.475 μB
SCF iter  25: F=-39971.603818 eV  dr2=1.27e-5  M=20.000 μB ∫|m|=22.233 μB
SCF converged after 25 iterations
Magnetization: 20.0000 μB (110.0000 up, 90.0000 down)
Absolute magnetization: 22.2241 μB (∫|ρ↑−ρ↓|, with the PAW one-centre terms)
E sigma→0 (E₀):  -39971.597965 eV

Our DFT code, spin-polarised r²SCAN+U with U in eV of Fe 3.98, Mn 2.82, V 4.15, polymorph F2 (state F2-1), seeded moments: last state (some lines and columns)
Crystal: 22 atoms, lattice volume = 504.797 Å³
Starting moments: Σ|m| = 22.96 μB on 12 of 22 sites
SCF iter   1: dr2=1.26e3  M=9.039 μB ∫|m|=12.677 μB
SCF iter   2: dr2=7.83e1  M=24.000 μB ∫|m|=24.413 μB
SCF iter   9: dr2=1.85e-1  M=24.000 μB ∫|m|=24.353 μB
SCF iter  17: F=-39973.294737 eV  dr2=1.27e-5  M=24.000 μB ∫|m|=24.335 μB
SCF converged after 17 iterations
Magnetization: 24.0000 μB (112.0000 up, 88.0000 down)
Absolute magnetization: 24.3250 μB (∫|ρ↑−ρ↓|, with the PAW one-centre terms)
E sigma→0 (E₀):  -39973.294737 eV

Our DFT code, spin-polarised r²SCAN+U with U in eV of Fe 4.0, Mn 2.69, V 4.16, polymorph F1 (state F1-1), seeded moments: free atoms (some lines and columns)
Crystal: 22 atoms, lattice volume = 503.206 Å³
Starting moments: Σ|m| = 20.56 μB on 10 of 22 sites
SCF iter   1: F=-39357.325194 eV  dr2=7.19e2  M=13.439 μB ∫|m|=14.079 μB
SCF iter   2: F=-39934.283154 eV  dr2=5.11e1  M=24.000 μB ∫|m|=24.293 μB
SCF iter  12: F=-39973.223785 eV  dr2=1.67e-3  M=24.000 μB ∫|m|=24.348 μB
SCF iter  23: F=-39973.225020 eV  dr2=1.51e-6  M=24.000 μB ∫|m|=24.351 μB
SCF converged after 23 iterations
Magnetization: 24.0000 μB (112.0000 up, 88.0000 down)
Absolute magnetization: 24.3389 μB (∫|ρ↑−ρ↓|, with the PAW one-centre terms)
E sigma→0 (E₀):  -39973.225020 eV

Our DFT code, spin-polarised r²SCAN+U with U in eV of Fe 4.0, Mn 2.69, V 4.16, polymorph F1 (state F1-1), seeded moments: nominal charges (some lines and columns)
Crystal: 22 atoms, lattice volume = 503.206 Å³
Starting moments: Σ|m| = 19.56 μB on 10 of 22 sites
SCF iter   1: dr2=6.40e2  M=13.111 μB ∫|m|=13.267 μB
SCF iter   2: dr2=7.97e1  M=20.115 μB ∫|m|=21.139 μB
SCF iter  26: F=-39971.591077 eV  dr2=6.04e-2  M=20.000 μB ∫|m|=22.001 μB
SCF iter  50: F=-39971.722518 eV  dr2=3.80e-6  M=20.000 μB ∫|m|=21.977 μB
SCF converged after 50 iterations
Magnetization: 20.0000 μB (110.0000 up, 90.0000 down)
Absolute magnetization: 21.9680 μB (∫|ρ↑−ρ↓|, with the PAW one-centre terms)
E sigma→0 (E₀):  -39971.713535 eV

Our DFT code, spin-polarised r²SCAN+U with U in eV of Fe 4.0, Mn 2.69, V 4.16, polymorph F1 (state F1-1), seeded moments: last state (some lines and columns)
Crystal: 22 atoms, lattice volume = 503.206 Å³
Starting moments: Σ|m| = 22.54 μB on 10 of 22 sites
SCF iter   1: dr2=7.18e2  M=14.323 μB ∫|m|=15.162 μB
SCF iter   2: dr2=3.89e1  M=24.000 μB ∫|m|=24.390 μB
SCF iter   9: dr2=5.65e-3  M=24.000 μB ∫|m|=24.355 μB
SCF iter  16: F=-39973.224847 eV  dr2=4.02e-6  M=24.000 μB ∫|m|=24.351 μB
SCF converged after 16 iterations
Magnetization: 24.0000 μB (112.0000 up, 88.0000 down)
Absolute magnetization: 24.3394 μB (∫|ρ↑−ρ↓|, with the PAW one-centre terms)
E sigma→0 (E₀):  -39973.224847 eV

Our DFT code, spin-polarised r²SCAN+U with U in eV of Fe 3.98, Mn 2.77, V 4.14, polymorph S30, seeded moments: free atoms (some lines and columns)
Crystal: 44 atoms, lattice volume = 1008.378 Å³
Starting moments: Σ|m| = 41.46 μB on 23 of 44 sites
SCF iter   1: F=-77240.691477 eV  dr2=3.00e3  M=13.879 μB ∫|m|=19.320 μB
SCF iter   2: F=-79820.503148 eV  dr2=1.65e2  M=48.000 μB ∫|m|=48.693 μB
SCF iter  17: F=-79946.545623 eV  dr2=8.23e-4  M=48.000 μB ∫|m|=48.789 μB
SCF iter  32: F=-79946.552609 eV  dr2=1.75e-5  M=48.000 μB ∫|m|=48.784 μB
SCF converged after 32 iterations
Magnetization: 48.0000 μB (224.0000 up, 176.0000 down)
Absolute magnetization: 48.7667 μB (∫|ρ↑−ρ↓|, with the PAW one-centre terms)
E sigma→0 (E₀):  -79946.552609 eV

Our DFT code, spin-polarised r²SCAN+U with U in eV of Fe 3.98, Mn 2.77, V 4.14, polymorph S30, seeded moments: nominal charges (some lines and columns)
Crystal: 44 atoms, lattice volume = 1008.378 Å³
Starting moments: Σ|m| = 39.46 μB on 23 of 44 sites
SCF iter   1: dr2=2.87e3  M=12.472 μB ∫|m|=17.804 μB
SCF iter   2: dr2=2.03e2  M=40.000 μB ∫|m|=41.403 μB
SCF iter  25: F=-79944.938315 eV  dr2=2.14e-3  M=44.000 μB ∫|m|=46.245 μB
SCF iter  48: F=-79944.949051 eV  dr2=1.88e-6  M=44.000 μB ∫|m|=46.238 μB
SCF converged after 48 iterations
Magnetization: 44.0000 μB (222.0000 up, 178.0000 down)
Absolute magnetization: 46.2144 μB (∫|ρ↑−ρ↓|, with the PAW one-centre terms)
E sigma→0 (E₀):  -79944.947864 eV

Our DFT code, spin-polarised r²SCAN+U with U in eV of Fe 3.98, Mn 2.77, V 4.14, polymorph S30, seeded moments: last state (some lines and columns)
Crystal: 44 atoms, lattice volume = 1008.378 Å³
Starting moments: Σ|m| = 45.93 μB on 26 of 44 sites
SCF iter   1: dr2=2.98e3  M=16.701 μB ∫|m|=24.268 μB
SCF iter   2: dr2=1.02e2  M=48.000 μB ∫|m|=48.893 μB
SCF iter   8: dr2=1.01e-1  M=48.000 μB ∫|m|=48.838 μB
SCF iter  15: F=-79946.554087 eV  dr2=4.41e-6  M=48.000 μB ∫|m|=48.777 μB
SCF converged after 15 iterations
Magnetization: 48.0000 μB (224.0000 up, 176.0000 down)
Absolute magnetization: 48.7604 μB (∫|ρ↑−ρ↓|, with the PAW one-centre terms)
E sigma→0 (E₀):  -79946.554087 eV

Our DFT code, spin-polarised r²SCAN+U with U in eV of Fe 3.97, Mn 2.77, V 4.15, polymorph S32, seeded moments: free atoms (some lines and columns)
Crystal: 44 atoms, lattice volume = 1006.940 Å³
Starting moments: Σ|m| = 41.56 μB on 24 of 44 sites
SCF iter   1: F=-77636.690326 eV  dr2=2.58e3  M=15.188 μB ∫|m|=20.761 μB
SCF iter   2: F=-79821.414342 eV  dr2=1.63e2  M=48.000 μB ∫|m|=48.966 μB
SCF iter  18: F=-79946.537191 eV  dr2=7.79e-4  M=48.000 μB ∫|m|=48.785 μB
SCF iter  35: F=-79946.546677 eV  dr2=2.99e-6  M=48.000 μB ∫|m|=48.782 μB
SCF converged after 35 iterations
Magnetization: 48.0000 μB (224.0000 up, 176.0000 down)
Absolute magnetization: 48.7640 μB (∫|ρ↑−ρ↓|, with the PAW one-centre terms)
E sigma→0 (E₀):  -79946.546677 eV

Our DFT code, spin-polarised r²SCAN+U with U in eV of Fe 3.97, Mn 2.77, V 4.15, polymorph S32, seeded moments: nominal charges (some lines and columns)
Crystal: 44 atoms, lattice volume = 1006.940 Å³
Starting moments: Σ|m| = 39.56 μB on 24 of 44 sites
SCF iter   1: dr2=2.48e3  M=12.867 μB ∫|m|=18.069 μB
SCF iter   2: dr2=5.90e1  M=40.000 μB ∫|m|=40.687 μB
SCF iter  31: F=-79945.658927 eV  dr2=1.87e-2  M=46.000 μB ∫|m|=47.711 μB
SCF iter  60: F=-79945.678405 eV  dr2=9.59e-6  M=46.000 μB ∫|m|=47.684 μB
SCF converged after 60 iterations
Magnetization: 46.0000 μB (223.0000 up, 177.0000 down)
Absolute magnetization: 47.6658 μB (∫|ρ↑−ρ↓|, with the PAW one-centre terms)
E sigma→0 (E₀):  -79945.672330 eV

Our DFT code, spin-polarised r²SCAN+U with U in eV of Fe 3.97, Mn 2.77, V 4.15, polymorph S32, seeded moments: last state (some lines and columns)
Crystal: 44 atoms, lattice volume = 1006.940 Å³
Starting moments: Σ|m| = 45.92 μB on 26 of 44 sites
SCF iter   1: dr2=2.59e3  M=18.746 μB ∫|m|=24.715 μB
SCF iter   2: dr2=9.96e1  M=48.000 μB ∫|m|=48.867 μB
SCF iter   8: dr2=9.39e-2  M=48.000 μB ∫|m|=48.836 μB
SCF iter  14: F=-79946.546945 eV  dr2=2.46e-5  M=48.000 μB ∫|m|=48.776 μB
SCF converged after 14 iterations
Magnetization: 48.0000 μB (224.0000 up, 176.0000 down)
Absolute magnetization: 48.7585 μB (∫|ρ↑−ρ↓|, with the PAW one-centre terms)
E sigma→0 (E₀):  -79946.546945 eV

Our DFT code, spin-polarised r²SCAN+U with U in eV of Fe 4.01, Mn 2.67, V 4.16, polymorph S71, seeded moments: free atoms (some lines and columns)
Crystal: 22 atoms, lattice volume = 507.676 Å³
Starting moments: Σ|m| = 20.6 μB on 10 of 22 sites
SCF iter   1: F=-39304.884636 eV  dr2=7.78e2  M=12.921 μB ∫|m|=14.117 μB
SCF iter   2: F=-39935.147085 eV  dr2=5.07e1  M=24.000 μB ∫|m|=24.371 μB
SCF iter  13: F=-39973.200365 eV  dr2=2.57e-3  M=24.000 μB ∫|m|=24.351 μB
SCF iter  24: F=-39973.204099 eV  dr2=2.21e-6  M=24.000 μB ∫|m|=24.361 μB
SCF converged after 24 iterations
Magnetization: 24.0000 μB (112.0000 up, 88.0000 down)
Absolute magnetization: 24.3496 μB (∫|ρ↑−ρ↓|, with the PAW one-centre terms)
E sigma→0 (E₀):  -39973.204099 eV

Our DFT code, spin-polarised r²SCAN+U with U in eV of Fe 4.01, Mn 2.67, V 4.16, polymorph S71, seeded moments: nominal charges (some lines and columns)
Crystal: 22 atoms, lattice volume = 507.676 Å³
Starting moments: Σ|m| = 19.6 μB on 10 of 22 sites
SCF iter   1: dr2=6.82e2  M=12.594 μB ∫|m|=12.891 μB
SCF iter   2: dr2=8.62e1  M=20.000 μB ∫|m|=21.040 μB
SCF iter  16: F=-39972.719945 eV  dr2=2.59e-2  M=24.000 μB ∫|m|=24.250 μB
SCF iter  31: F=-39972.758200 eV  dr2=2.14e-6  M=24.000 μB ∫|m|=24.244 μB
SCF converged after 31 iterations
Magnetization: 24.0000 μB (112.0000 up, 88.0000 down)
Absolute magnetization: 24.2388 μB (∫|ρ↑−ρ↓|, with the PAW one-centre terms)
E sigma→0 (E₀):  -39972.758200 eV

Our DFT code, spin-polarised r²SCAN+U with U in eV of Fe 4.01, Mn 2.67, V 4.16, polymorph S71, seeded moments: last state (some lines and columns)
Crystal: 22 atoms, lattice volume = 507.676 Å³
Starting moments: Σ|m| = 22.8 μB on 12 of 22 sites
SCF iter   1: dr2=7.66e2  M=14.106 μB ∫|m|=15.057 μB
SCF iter   2: dr2=3.92e1  M=24.000 μB ∫|m|=24.381 μB
SCF iter   8: dr2=4.97e-2  M=24.000 μB ∫|m|=24.381 μB
SCF iter  15: F=-39973.204096 eV  dr2=2.64e-6  M=24.000 μB ∫|m|=24.361 μB
SCF converged after 15 iterations
Magnetization: 24.0000 μB (112.0000 up, 88.0000 down)
Absolute magnetization: 24.3495 μB (∫|ρ↑−ρ↓|, with the PAW one-centre terms)
E sigma→0 (E₀):  -39973.204096 eV

Our DFT code, spin-polarised r²SCAN+U with U in eV of Fe 3.99, Mn 2.69, V 4.16, polymorph S78, seeded moments: free atoms (some lines and columns)
Crystal: 44 atoms, lattice volume = 1012.790 Å³
Starting moments: Σ|m| = 41.12 μB on 20 of 44 sites
SCF iter   1: F=-78695.696786 eV  dr2=1.46e3  M=26.523 μB ∫|m|=27.639 μB
SCF iter   2: F=-79870.501154 eV  dr2=1.00e2  M=48.000 μB ∫|m|=48.625 μB
SCF iter  13: F=-79946.423966 eV  dr2=1.18e-3  M=48.000 μB ∫|m|=48.693 μB
SCF iter  24: F=-79946.430718 eV  dr2=1.74e-6  M=48.000 μB ∫|m|=48.711 μB
SCF converged after 24 iterations
Magnetization: 48.0000 μB (224.0000 up, 176.0000 down)
Absolute magnetization: 48.6870 μB (∫|ρ↑−ρ↓|, with the PAW one-centre terms)
E sigma→0 (E₀):  -79946.430718 eV

Our DFT code, spin-polarised r²SCAN+U with U in eV of Fe 3.99, Mn 2.69, V 4.16, polymorph S78, seeded moments: nominal charges (some lines and columns)
Crystal: 44 atoms, lattice volume = 1012.790 Å³
Starting moments: Σ|m| = 39.12 μB on 20 of 44 sites
SCF iter   1: dr2=1.30e3  M=25.512 μB ∫|m|=25.810 μB
SCF iter   2: dr2=1.54e2  M=40.363 μB ∫|m|=42.408 μB
SCF iter  10: F=-79934.190485 eV  dr2=8.82e0  M=40.000 μB ∫|m|=43.672 μB
SCF iter  18: F=-79943.397499 eV  dr2=5.59e-7  M=40.000 μB ∫|m|=43.826 μB
SCF converged after 18 iterations
Magnetization: 40.0000 μB (220.0000 up, 180.0000 down)
Absolute magnetization: 43.8098 μB (∫|ρ↑−ρ↓|, with the PAW one-centre terms)
E sigma→0 (E₀):  -79943.379093 eV

Our DFT code, spin-polarised r²SCAN+U with U in eV of Fe 3.99, Mn 2.69, V 4.16, polymorph S78, seeded moments: last state (some lines and columns)
Crystal: 44 atoms, lattice volume = 1012.790 Å³
Starting moments: Σ|m| = 45.12 μB on 20 of 44 sites
SCF iter   1: dr2=1.46e3  M=29.069 μB ∫|m|=30.508 μB
SCF iter   2: dr2=8.14e1  M=48.000 μB ∫|m|=48.779 μB
SCF iter   8: dr2=9.02e-2  M=48.000 μB ∫|m|=48.747 μB
SCF iter  15: F=-79946.430724 eV  dr2=6.72e-6  M=48.000 μB ∫|m|=48.710 μB
SCF converged after 15 iterations
Magnetization: 48.0000 μB (224.0000 up, 176.0000 down)
Absolute magnetization: 48.6868 μB (∫|ρ↑−ρ↓|, with the PAW one-centre terms)
E sigma→0 (E₀):  -79946.430724 eV

Our DFT code, spin-polarised r²SCAN+U with U in eV of Fe 3.99, Mn 2.7, V 4.16, polymorph S81 (state S79), seeded moments: free atoms (some lines and columns)
Crystal: 44 atoms, lattice volume = 1012.937 Å³
Starting moments: Σ|m| = 41.12 μB on 20 of 44 sites
SCF iter   1: F=-78695.316876 eV  dr2=1.46e3  M=26.922 μB ∫|m|=28.037 μB
SCF iter   2: F=-79869.389147 eV  dr2=1.02e2  M=48.000 μB ∫|m|=48.663 μB
SCF iter  13: F=-79946.398079 eV  dr2=1.34e-3  M=48.000 μB ∫|m|=48.692 μB
SCF iter  25: F=-79946.409262 eV  dr2=1.36e-6  M=48.000 μB ∫|m|=48.715 μB
SCF converged after 25 iterations
Magnetization: 48.0000 μB (224.0000 up, 176.0000 down)
Absolute magnetization: 48.6915 μB (∫|ρ↑−ρ↓|, with the PAW one-centre terms)
E sigma→0 (E₀):  -79946.409262 eV

Our DFT code, spin-polarised r²SCAN+U with U in eV of Fe 3.99, Mn 2.7, V 4.16, polymorph S81 (state S79), seeded moments: nominal charges (some lines and columns)
Crystal: 44 atoms, lattice volume = 1012.937 Å³
Starting moments: Σ|m| = 39.12 μB on 20 of 44 sites
SCF iter   1: dr2=1.30e3  M=26.134 μB ∫|m|=26.405 μB
SCF iter   2: dr2=1.51e2  M=40.488 μB ∫|m|=42.502 μB
SCF iter  10: F=-79941.343222 eV  dr2=1.36e0  M=40.000 μB ∫|m|=43.469 μB
SCF iter  19: F=-79943.412622 eV  dr2=1.10e-5  M=40.000 μB ∫|m|=43.832 μB
SCF converged after 19 iterations
Magnetization: 40.0000 μB (220.0000 up, 180.0000 down)
Absolute magnetization: 43.8153 μB (∫|ρ↑−ρ↓|, with the PAW one-centre terms)
E sigma→0 (E₀):  -79943.396321 eV

Our DFT code, spin-polarised r²SCAN+U with U in eV of Fe 3.99, Mn 2.7, V 4.16, polymorph S81 (state S79), seeded moments: last state (some lines and columns)
Crystal: 44 atoms, lattice volume = 1012.937 Å³
Starting moments: Σ|m| = 45.16 μB on 20 of 44 sites
SCF iter   1: dr2=1.46e3  M=28.760 μB ∫|m|=30.219 μB
SCF iter   2: dr2=8.16e1  M=48.000 μB ∫|m|=48.777 μB
SCF iter   8: dr2=9.11e-2  M=48.000 μB ∫|m|=48.752 μB
SCF iter  15: F=-79946.409267 eV  dr2=8.49e-6  M=48.000 μB ∫|m|=48.715 μB
SCF converged after 15 iterations
Magnetization: 48.0000 μB (224.0000 up, 176.0000 down)
Absolute magnetization: 48.6912 μB (∫|ρ↑−ρ↓|, with the PAW one-centre terms)
E sigma→0 (E₀):  -79946.409267 eV

Our DFT code, spin-polarised r²SCAN+U with U in eV of Fe 3.99, Mn 2.7, V 4.16, polymorph S82, seeded moments: free atoms (some lines and columns)
Crystal: 44 atoms, lattice volume = 1013.044 Å³
Starting moments: Σ|m| = 41.12 μB on 20 of 44 sites
SCF iter   1: F=-78692.561982 eV  dr2=1.46e3  M=26.905 μB ∫|m|=28.022 μB
SCF iter   2: F=-79870.657392 eV  dr2=1.00e2  M=48.000 μB ∫|m|=48.638 μB
SCF iter  13: F=-79946.400438 eV  dr2=1.31e-3  M=48.000 μB ∫|m|=48.690 μB
SCF iter  25: F=-79946.410344 eV  dr2=1.03e-6  M=48.000 μB ∫|m|=48.711 μB
SCF converged after 25 iterations
Magnetization: 48.0000 μB (224.0000 up, 176.0000 down)
Absolute magnetization: 48.6874 μB (∫|ρ↑−ρ↓|, with the PAW one-centre terms)
E sigma→0 (E₀):  -79946.410344 eV

Our DFT code, spin-polarised r²SCAN+U with U in eV of Fe 3.99, Mn 2.7, V 4.16, polymorph S82, seeded moments: nominal charges (some lines and columns)
Crystal: 44 atoms, lattice volume = 1013.044 Å³
Starting moments: Σ|m| = 39.12 μB on 20 of 44 sites
SCF iter   1: dr2=1.30e3  M=25.822 μB ∫|m|=26.100 μB
SCF iter   2: dr2=1.52e2  M=40.353 μB ∫|m|=42.331 μB
SCF iter  24: F=-79942.367642 eV  dr2=3.95e-2  M=40.000 μB ∫|m|=43.891 μB
SCF iter  47: F=-79942.426085 eV  dr2=1.68e-5  M=40.000 μB ∫|m|=43.727 μB
SCF converged after 47 iterations
Magnetization: 40.0000 μB (220.0000 up, 180.0000 down)
Absolute magnetization: 43.7169 μB (∫|ρ↑−ρ↓|, with the PAW one-centre terms)
E sigma→0 (E₀):  -79942.408468 eV

Our DFT code, spin-polarised r²SCAN+U with U in eV of Fe 3.99, Mn 2.7, V 4.16, polymorph S82, seeded moments: last state (some lines and columns)
Crystal: 44 atoms, lattice volume = 1013.044 Å³
Starting moments: Σ|m| = 45.12 μB on 20 of 44 sites
SCF iter   1: dr2=1.46e3  M=28.698 μB ∫|m|=30.219 μB
SCF iter   2: dr2=8.20e1  M=48.000 μB ∫|m|=48.775 μB
SCF iter   8: dr2=8.87e-2  M=48.000 μB ∫|m|=48.747 μB
SCF iter  15: F=-79946.410343 eV  dr2=8.38e-6  M=48.000 μB ∫|m|=48.711 μB
SCF converged after 15 iterations
Magnetization: 48.0000 μB (224.0000 up, 176.0000 down)
Absolute magnetization: 48.6872 μB (∫|ρ↑−ρ↓|, with the PAW one-centre terms)
E sigma→0 (E₀):  -79946.410343 eV
